# A search for the full decomposition for S8: Bi3SbW3I32

Its self-consistent runs, the preliminary ones and those for corrections included. Energies and band edges depend on the cutoff and k-points, and different programs and functionals share no zero
| Program | Functional | Cutoff (eV) | Cell | Å³/atom | k-points | Energy (eV) | Pressure (GPa) | Largest force (eV/Å) |
| --- | --- | --- | --- | --- | --- | --- | --- | --- |
| VASP | r2scan+rvv10 (spin) | 500 | Bi2I6 | 45.795 | 4 | −265.84013 |  | 0.0182 |
| VASP | r2scan+rvv10 | 600 | Bi2I6 | 43.765 | 4 | −265.86075 | 0.008 | 0.0014 |
| VASP | r2scan+rvv10 | 600 | Bi2I6 | 43.765 | 14 | −265.89351 | −0.075 | 0.0203 |
| VASP | r2scan+rvv10 (spin) | 500 | Sb2I6 | 43.775 | 4 | −199.60523 |  | 0.0368 |
| VASP | r2scan+rvv10 | 600 | Sb2I6 | 41.513 | 4 | −199.65513 | −0.008 | 0.0023 |
| VASP | r2scan+rvv10 | 600 | Sb2I6 | 41.513 | 14 | −199.65656 | −0.012 | 0.0052 |
| VASP | r2scan+rvv10 (spin) | 500 | I28W12 | 39.461 | 3 | −1326.93470 |  | 0.1435 |
| VASP | r2scan+rvv10 | 600 | I28W12 | 35.588 | 2 | −1327.48068 | 0.031 | 0.0164 |
| VASP | r2scan+rvv10 | 600 | I28W12 | 35.570 | 3 | −1327.52209 | 0.028 | 0.0330 |
| VASP | r2scan+rvv10 (spin) | 500 | I28W12 | 35.570 | 3 | −1327.39519 |  | 0.0319 |
| VASP | r2scan+rvv10 | 500 | I28W12 | 35.570 | 3 | −1327.39520 |  | 0.0326 |
| VASP | r2scan+rvv10 | 600 | I28W12 | 35.570 | 8 | −1327.53873 | 0.008 | 0.0524 |
| VASP | r2scan+rvv10 (spin) | 500 | Sb1Bi1 | 33.947 | 13 | −83.26436 |  | 0.1441 |
| VASP | r2scan+rvv10 | 600 | Sb1Bi1 | 33.571 | 13 | −83.28290 | 0.007 | 0.0181 |
| VASP | r2scan+rvv10 | 600 | Sb1Bi1 | 33.571 | 44 | −83.22922 | 0.115 | 0.2505 |
| VASP | r2scan+rvv10 | 600 | Sb1Bi1 | 33.233 | 44 | −83.23636 | −0.016 | 0.0024 |
| VASP | r2scan+rvv10 (spin) | 500 | Bi6Sb4 | 34.789 | 8 | −448.69453 |  | 0.1855 |
| VASP | r2scan+rvv10 | 600 | Bi6Sb4 | 33.373 | 8 | −448.97156 | 0.009 | 0.0116 |
| VASP | r2scan+rvv10 | 600 | Bi6Sb4 | 33.381 | 8 | −448.97154 | 0.014 | 0.0054 |
| VASP | r2scan+rvv10 | 600 | Bi6Sb4 | 33.381 | 24 | −448.42872 | 0.132 | 0.2058 |
| VASP | r2scan+rvv10 | 600 | Bi6Sb4 | 33.738 | 24 | −448.57244 | −0.037 | 0.0221 |
| VASP | r2scan+rvv10 (spin) | 500 | Bi11Sb1 | 36.374 | 7 | −661.99536 |  | 0.2431 |
| VASP | r2scan+rvv10 | 600 | Bi11Sb1 | 34.836 | 7 | −662.18048 | 0.005 | 0.0122 |
| VASP | r2scan+rvv10 | 600 | Bi11Sb1 | 34.836 | 36 | −661.79708 | 0.226 | 0.1199 |
| VASP | r2scan+rvv10 | 600 | Bi11Sb1 | 34.836 | 63 | −661.80753 | 0.202 | 0.1306 |
| VASP | r2scan+rvv10 | 600 | Bi11Sb1 | 35.184 | 63 | −661.84943 | 0.062 | 0.0057 |
| VASP | r2scan+rvv10 (spin) | 500 | Bi8Sb4 | 35.161 | 7 | −564.42880 |  | 0.1043 |
| VASP | r2scan+rvv10 | 600 | Bi8Sb4 | 33.885 | 7 | −564.65323 | −0.010 | 0.0113 |
| VASP | r2scan+rvv10 | 600 | Bi8Sb4 | 33.885 | 22 | −564.18426 | 0.111 | 0.1600 |
| VASP | r2scan+rvv10 | 600 | Bi8Sb4 | 34.204 | 22 | −564.31991 | −0.040 | 0.0196 |
